# Searches of neighbouring compositions: Sr6Eu3Mn2CoCl24

DFT here is VASP in r²SCAN+rVV10. “The potential” is a learned interatomic potential.

Eu3MnCl8, as DFT relaxed it:
P-1; a 7.908, b 8.824, c 9.270, α 113.2, β 93.8, γ 92.4
Eu 2i 0.217 0.839 0.596
Eu 2i 0.822 0.122 0.869
Eu 2i 0.670 0.597 0.808
Mn 2i 0.249 0.334 0.695
Cl 2i 0.840 0.919 0.546
Cl 2i 0.544 0.240 0.659
Cl 2i 0.941 0.370 0.737
Cl 2i 0.719 0.502 0.467
Cl 2i 0.213 0.167 0.862
Cl 2i 0.531 0.885 0.796
Cl 2i 0.996 0.802 0.825
Cl 2i 0.663 0.418 0.060
Eu has 8 Cl at 2.84–3.31 Å; Mn has 6 Cl at 2.48–2.55 Å.

The relaxation of Eu3MnCl8 on the coarser k-mesh, printed by the script:
step   energy/eV  volume/Å³  force/(eV/Å)  pressure/GPa  cycles
   1  -417.76186    598.365        0.0431        -0.373      46
   2  -417.76438    586.468        0.0457         0.447      37
   3  -417.77586     591.71        0.0203         0.057      32

VASP's OSZICAR for Eu3MnCl8, on the final 3×3×3 k-mesh:
       N       E                     dE             d eps       ncg     rms          rms(c)
DAV:   1     0.364677109369E+04    0.36468E+04   -0.10654E+05 10848   0.178E+03
DAV:   2     0.574906424967E+03   -0.30719E+04   -0.27828E+04 11184   0.531E+02
DAV:   3    -0.312486042514E+03   -0.88739E+03   -0.78932E+03 16972   0.301E+02
DAV:   4    -0.454630913583E+03   -0.14214E+03   -0.13803E+03 20904   0.149E+02
DAV:   5    -0.461649738705E+03   -0.70188E+01   -0.67977E+01 20504   0.338E+01
DAV:   6    -0.462252275349E+03   -0.60254E+00   -0.57432E+00 20968   0.962E+00    0.976E+01
DAV:   7    -0.412426195016E+03    0.49826E+02   -0.10753E+02 18680   0.720E+01    0.528E+01
DAV:   8    -0.417204711293E+03   -0.47785E+01   -0.16952E+01 18440   0.660E+01    0.398E+01
DAV:   9    -0.417646986580E+03   -0.44228E+00   -0.68329E+00 17576   0.166E+01    0.374E+01
DAV:  10    -0.417597377014E+03    0.49610E-01   -0.16722E+00 20640   0.424E+00    0.390E+01
DAV:  11    -0.417715297613E+03   -0.11792E+00   -0.61360E-01 21040   0.223E+00    0.339E+01
DAV:  12    -0.417697899481E+03    0.17398E-01   -0.25896E+00 18032   0.976E+00    0.342E+01
DAV:  13    -0.417769307912E+03   -0.71408E-01   -0.71284E-01 20656   0.544E+00    0.257E+01
DAV:  14    -0.417729900549E+03    0.39407E-01   -0.37609E-01 17648   0.303E+00    0.704E+00
DAV:  15    -0.417750881980E+03   -0.20981E-01   -0.15163E-01 20580   0.177E+00    0.373E+00
DAV:  16    -0.417760145206E+03   -0.92632E-02   -0.85902E-02 20488   0.806E-01    0.213E+00
DAV:  17    -0.417765180188E+03   -0.50350E-02   -0.57321E-02 20556   0.956E-01    0.138E+00
DAV:  18    -0.417768458483E+03   -0.32783E-02   -0.40679E-02 19848   0.847E-01    0.474E-01
DAV:  19    -0.417771240461E+03   -0.27820E-02   -0.27962E-02 19852   0.478E-01    0.338E-01
DAV:  20    -0.417773135746E+03   -0.18953E-02   -0.20054E-02 20976   0.318E-01    0.378E-01
DAV:  21    -0.417774556887E+03   -0.14211E-02   -0.14482E-02 21028   0.271E-01    0.237E-01
DAV:  22    -0.417775521146E+03   -0.96426E-03   -0.10595E-02 21000   0.219E-01    0.144E-01
DAV:  23    -0.417776295207E+03   -0.77406E-03   -0.79344E-03 18560   0.189E-01    0.700E-02
DAV:  24    -0.417776887607E+03   -0.59240E-03   -0.59743E-03 17872   0.168E-01    0.730E-02
DAV:  25    -0.417777326912E+03   -0.43931E-03   -0.45014E-03 14376   0.132E-01    0.258E-02
DAV:  26    -0.417777675745E+03   -0.34883E-03   -0.34299E-03 12488   0.109E-01    0.210E-02
DAV:  27    -0.417777932210E+03   -0.25646E-03   -0.26153E-03 11680   0.978E-02    0.198E-02
DAV:  28    -0.417778133641E+03   -0.20143E-03   -0.20326E-03 11176   0.828E-02    0.371E-02
DAV:  29    -0.417778291626E+03   -0.15798E-03   -0.15618E-03 10616   0.780E-02    0.280E-02
DAV:  30    -0.417778414805E+03   -0.12318E-03   -0.11941E-03 10384   0.658E-02    0.242E-02
DAV:  31    -0.417778502555E+03   -0.87750E-04   -0.91455E-04  9720   0.631E-02    0.209E-02
DAV:  32    -0.417778566583E+03   -0.64028E-04   -0.69451E-04  9440   0.555E-02    0.108E-02
DAV:  33    -0.417778613356E+03   -0.46773E-04   -0.53149E-04  8624   0.537E-02    0.129E-02
DAV:  34    -0.417778654501E+03   -0.41145E-04   -0.41561E-04  8376   0.458E-02    0.722E-03
DAV:  35    -0.417778682772E+03   -0.28271E-04   -0.32027E-04  8312   0.433E-02    0.143E-02
DAV:  36    -0.417778705913E+03   -0.23141E-04   -0.25139E-04  8120   0.382E-02    0.333E-03
DAV:  37    -0.417778722782E+03   -0.16870E-04   -0.19514E-04  7960   0.342E-02    0.189E-03
DAV:  38    -0.417778737503E+03   -0.14720E-04   -0.15242E-04  7840   0.317E-02    0.216E-03
DAV:  39    -0.417778748530E+03   -0.11028E-04   -0.11993E-04  7740   0.273E-02    0.621E-03
DAV:  40    -0.417778757304E+03   -0.87737E-05   -0.92532E-05  7632   0.270E-02    0.669E-03
DAV:  41    -0.417778764990E+03   -0.76860E-05   -0.72858E-05  7492   0.234E-02    0.125E-02
DAV:  42    -0.417778768759E+03   -0.37688E-05   -0.56537E-05  7400   0.235E-02
   1 F= -.41777877E+03 E0= -.41777877E+03  d E =-.549792E-42  mag=    52.0000

Sr3MnCl8, as DFT relaxed it:
P-1; a 7.961, b 8.912, c 9.327, α 112.9, β 93.6, γ 92.5
Sr 2i 0.829 0.403 0.190
Sr 2i 0.318 0.122 0.870
Sr 2i 0.282 0.163 0.405
Mn 2i 0.748 0.331 0.693
Cl 2i 0.166 0.422 0.062
Cl 2i 0.043 0.242 0.661
Cl 2i 0.442 0.369 0.735
Cl 2i 0.220 0.504 0.466
Cl 2i 0.712 0.166 0.860
Cl 2i 0.971 0.117 0.202
Cl 2i 0.504 0.197 0.174
Cl 2i 0.338 0.919 0.546
Sr has 8 Cl at 2.87–3.32 Å; Mn has 6 Cl at 2.48–2.55 Å.

The relaxation of Sr3MnCl8 on the coarser k-mesh, printed by the script:
step   energy/eV  volume/Å³  force/(eV/Å)  pressure/GPa  cycles
   1  -303.35476    604.653         0.103         0.289      24
   2  -303.33562     616.82        0.1094        -0.446      19
   3  -303.36409    606.565        0.0105         0.093      14

VASP's OSZICAR for Sr3MnCl8, on the final 3×3×3 k-mesh:
       N       E                     dE             d eps       ncg     rms          rms(c)
DAV:   1     0.283882040658E+04    0.28388E+04   -0.93488E+04  8440   0.165E+03
DAV:   2     0.500633113783E+02   -0.27888E+04   -0.26591E+04 13128   0.659E+02
DAV:   3    -0.360193649605E+03   -0.41026E+03   -0.40256E+03 13388   0.286E+02
DAV:   4    -0.381620568841E+03   -0.21427E+02   -0.21255E+02 14024   0.604E+01
DAV:   5    -0.382358589987E+03   -0.73802E+00   -0.72952E+00 13464   0.139E+01
DAV:   6    -0.382427494707E+03   -0.68905E-01   -0.68194E-01 13280   0.278E+00    0.270E+01
DAV:   7    -0.306687217907E+03    0.75740E+02   -0.38625E+01 12896   0.499E+01    0.113E+01
DAV:   8    -0.304547476740E+03    0.21397E+01   -0.61061E+00 13064   0.179E+01    0.144E+01
DAV:   9    -0.304126958488E+03    0.42052E+00   -0.79307E-01 12936   0.530E+00    0.122E+01
DAV:  10    -0.303362260756E+03    0.76470E+00   -0.15694E+00 12608   0.824E+00    0.648E+00
DAV:  11    -0.303295563474E+03    0.66697E-01   -0.14625E+00 12408   0.483E+00    0.358E+00
DAV:  12    -0.303325008111E+03   -0.29445E-01   -0.11339E-01 13168   0.219E+00    0.281E+00
DAV:  13    -0.303343709570E+03   -0.18701E-01   -0.23018E-02 11152   0.704E-01    0.235E+00
DAV:  14    -0.303362250380E+03   -0.18541E-01   -0.53138E-02 11192   0.273E+00    0.113E+00
DAV:  15    -0.303364795561E+03   -0.25452E-02   -0.67249E-03 13192   0.543E-01    0.361E-01
DAV:  16    -0.303365711369E+03   -0.91581E-03   -0.22198E-03 12808   0.740E-01    0.280E-01
DAV:  17    -0.303366122185E+03   -0.41082E-03   -0.74164E-04 12024   0.142E-01    0.282E-01
DAV:  18    -0.303366202314E+03   -0.80128E-04   -0.28925E-04 12744   0.270E-01    0.159E-01
DAV:  19    -0.303366223462E+03   -0.21148E-04   -0.70934E-05  9552   0.313E-02    0.824E-02
DAV:  20    -0.303366192303E+03    0.31159E-04   -0.18178E-05  7184   0.942E-02    0.422E-02
DAV:  21    -0.303366198207E+03   -0.59038E-05   -0.35647E-05  7464   0.398E-02
   1 F= -.30336620E+03 E0= -.30336620E+03  d E =-.613733E-27  mag=    10.0000

Sr2EuMnCl8, as DFT relaxed it:
P1; a 7.941, b 8.890, c 9.313, α 113.1, β 93.8, γ 92.4
Sr 0.682 0.879 0.132
Sr 0.721 0.841 0.598
Sr 0.832 0.403 0.193
Sr 0.172 0.599 0.810
Eu 0.323 0.125 0.870
Eu 0.285 0.162 0.406
Mn 0.750 0.334 0.695
Mn 0.254 0.669 0.308
Cl 0.340 0.921 0.548
Cl 0.223 0.502 0.466
Cl 0.974 0.117 0.207
Cl 0.503 0.199 0.175
Cl 0.786 0.500 0.538
Cl 0.661 0.083 0.456
Cl 0.034 0.890 0.802
Cl 0.497 0.806 0.828
Cl 0.045 0.241 0.661
Cl 0.443 0.370 0.737
Cl 0.168 0.421 0.062
Cl 0.289 0.836 0.142
Cl 0.959 0.759 0.342
Cl 0.561 0.632 0.267
Cl 0.713 0.168 0.863
Cl 0.837 0.580 0.940
Sr has 8 Cl at 2.86–3.32 Å; Eu has 8 Cl at 2.85–3.30 Å; Mn has 6 Cl at 2.48–2.55 Å.

The relaxation of Sr2EuMnCl8 on the coarser k-mesh, printed by the script:
step   energy/eV  volume/Å³  force/(eV/Å)  pressure/GPa  cycles
   1   -341.4839    602.945        0.0979         0.051      42
   2  -341.46006    590.959        0.0867         0.871      49
   3  -341.49242    601.893         0.025         0.079      26

VASP's OSZICAR for Sr2EuMnCl8, on the final 3×3×3 k-mesh:
       N       E                     dE             d eps       ncg     rms          rms(c)
DAV:   1     0.339163276885E+04    0.33916E+04   -0.96589E+04  8808   0.172E+03
DAV:   2     0.262470325244E+03   -0.31292E+04   -0.29506E+04 13492   0.667E+02
DAV:   3    -0.354508147918E+03   -0.61698E+03   -0.59503E+03 14408   0.316E+02
DAV:   4    -0.405781035408E+03   -0.51273E+02   -0.50474E+02 16256   0.102E+02
DAV:   5    -0.408395708552E+03   -0.26147E+01   -0.25157E+01 15456   0.247E+01
DAV:   6    -0.408818622877E+03   -0.42291E+00   -0.40964E+00 16408   0.917E+00    0.613E+01
DAV:   7    -0.340398919170E+03    0.68420E+02   -0.64874E+01 14576   0.684E+01    0.321E+01
DAV:   8    -0.341911977911E+03   -0.15131E+01   -0.70951E+00 15072   0.161E+01    0.247E+01
DAV:   9    -0.341620315576E+03    0.29166E+00   -0.21893E+00 14928   0.799E+00    0.224E+01
DAV:  10    -0.341329011031E+03    0.29130E+00   -0.21092E+00 13944   0.756E+00    0.112E+01
DAV:  11    -0.341450898584E+03   -0.12189E+00   -0.11319E+00 15480   0.426E+00    0.762E+00
DAV:  12    -0.341474250193E+03   -0.23352E-01   -0.28514E-01 15520   0.316E+00    0.432E+00
DAV:  13    -0.341481177516E+03   -0.69273E-02   -0.20176E-01 16064   0.213E+00    0.213E+00
DAV:  14    -0.341476269833E+03    0.49077E-02   -0.89658E-02 16112   0.138E+00    0.179E+00
DAV:  15    -0.341481172058E+03   -0.49022E-02   -0.55859E-02 16184   0.943E-01    0.170E+00
DAV:  16    -0.341484255712E+03   -0.30837E-02   -0.36401E-02 16224   0.586E-01    0.936E-01
DAV:  17    -0.341486919046E+03   -0.26633E-02   -0.26297E-02 16528   0.458E-01    0.521E-01
DAV:  18    -0.341488730637E+03   -0.18116E-02   -0.19299E-02 16552   0.366E-01    0.249E-01
DAV:  19    -0.341490148520E+03   -0.14179E-02   -0.14428E-02 16408   0.308E-01    0.235E-01
DAV:  20    -0.341491204666E+03   -0.10561E-02   -0.11049E-02 16496   0.262E-01    0.128E-01
DAV:  21    -0.341492017101E+03   -0.81243E-03   -0.83088E-03 13684   0.221E-01    0.935E-02
DAV:  22    -0.341492639005E+03   -0.62190E-03   -0.65039E-03 13016   0.187E-01    0.586E-02
DAV:  23    -0.341493122944E+03   -0.48394E-03   -0.49308E-03 12608   0.165E-01    0.488E-02
DAV:  24    -0.341493504612E+03   -0.38167E-03   -0.38563E-03 10696   0.143E-01    0.391E-02
DAV:  25    -0.341493803965E+03   -0.29935E-03   -0.29798E-03  9920   0.128E-01    0.235E-02
DAV:  26    -0.341494027979E+03   -0.22401E-03   -0.22170E-03  8984   0.109E-01    0.187E-02
DAV:  27    -0.341494195470E+03   -0.16749E-03   -0.16829E-03  8696   0.948E-02    0.213E-02
DAV:  28    -0.341494330481E+03   -0.13501E-03   -0.13322E-03  8448   0.849E-02    0.349E-02
DAV:  29    -0.341494423890E+03   -0.93409E-04   -0.97235E-04  8416   0.755E-02    0.353E-02
DAV:  30    -0.341494486356E+03   -0.62466E-04   -0.67798E-04  8184   0.655E-02    0.255E-02
DAV:  31    -0.341494533721E+03   -0.47365E-04   -0.49938E-04  7656   0.587E-02    0.141E-02
DAV:  32    -0.341494569108E+03   -0.35387E-04   -0.37676E-04  7184   0.527E-02    0.897E-03
DAV:  33    -0.341494600002E+03   -0.30894E-04   -0.30260E-04  6960   0.465E-02    0.116E-02
DAV:  34    -0.341494622688E+03   -0.22686E-04   -0.23468E-04  6664   0.411E-02    0.116E-02
DAV:  35    -0.341494639300E+03   -0.16613E-04   -0.17634E-04  6472   0.373E-02    0.111E-02
DAV:  36    -0.341494652272E+03   -0.12972E-04   -0.13425E-04  6416   0.338E-02    0.116E-02
DAV:  37    -0.341494659550E+03   -0.72781E-05   -0.91557E-05  6264   0.310E-02    0.992E-03
DAV:  38    -0.341494666428E+03   -0.68777E-05   -0.69922E-05  6024   0.294E-02
   1 F= -.34149467E+03 E0= -.34149467E+03  d E =-.170681E-27  mag=    24.0000

Sr3CoCl8, as DFT relaxed it:
P4/nbm (origin choice 1); a 6.956, b 6.956, c 13.116, α 90.0, β 90.0, γ 90.0
Sr 4g 0.500 0.500 0.737
Sr 2c 0.500 0.000 0.000
Co 2d 0.500 0.000 0.500
Cl 8m 0.673 0.173 0.385
Cl 8m 0.740 0.240 0.867
Sr has 8 Cl at 2.93–3.10 Å; Co has 4 Cl at 2.28 Å.

The relaxation of Sr3CoCl8 on the coarser k-mesh, printed by the script:
step   energy/eV  volume/Å³  force/(eV/Å)  pressure/GPa  cycles
   1  -295.22676    630.119        0.1567         0.195      26
   2  -295.21746    642.805        0.1588        -0.597      14
   3  -295.24724    634.612        0.0235         0.071      18

VASP's OSZICAR for Sr3CoCl8, on the final 4×4×2 k-mesh:
       N       E                     dE             d eps       ncg     rms          rms(c)
DAV:   1     0.193744166926E+04    0.19374E+04   -0.10842E+05 12344   0.192E+03
DAV:   2    -0.487071199142E+02   -0.19861E+04   -0.18846E+04 11496   0.665E+02
DAV:   3    -0.365629598342E+03   -0.31692E+03   -0.31379E+03 12504   0.281E+02
DAV:   4    -0.383877757818E+03   -0.18248E+02   -0.17974E+02 11816   0.567E+01
DAV:   5    -0.385186874157E+03   -0.13091E+01   -0.12834E+01 12304   0.177E+01
DAV:   6    -0.385334413891E+03   -0.14754E+00   -0.14297E+00 11232   0.350E+00    0.453E+01
DAV:   7    -0.296446560181E+03    0.88888E+02   -0.16198E+02 11632   0.157E+02    0.247E+01
DAV:   8    -0.295853318582E+03    0.59324E+00   -0.23975E+01 12368   0.956E+01    0.158E+01
DAV:   9    -0.295677384592E+03    0.17593E+00   -0.22537E+00 12200   0.186E+01    0.131E+01
DAV:  10    -0.295052336662E+03    0.62505E+00   -0.37718E+00 10888   0.227E+01    0.754E+00
DAV:  11    -0.295114595988E+03   -0.62259E-01   -0.25372E+00 11176   0.783E+00    0.364E+00
DAV:  12    -0.295196095996E+03   -0.81500E-01   -0.18864E-01 11264   0.313E+00    0.358E+00
DAV:  13    -0.295185494542E+03    0.10601E-01   -0.21313E-02 11368   0.207E+00    0.333E+00
DAV:  14    -0.295191247639E+03   -0.57531E-02   -0.56981E-03 11416   0.770E-01    0.276E+00
DAV:  15    -0.295279385304E+03   -0.88138E-01   -0.13875E-01  9432   0.288E+00    0.398E+00
DAV:  16    -0.295278629120E+03    0.75618E-03   -0.95753E-03 11992   0.143E+00    0.294E+00
DAV:  17    -0.295278426080E+03    0.20304E-03   -0.46794E-04 10904   0.209E-01    0.258E+00
DAV:  18    -0.295278829990E+03   -0.40391E-03   -0.30186E-04 10240   0.120E-01    0.206E+00
DAV:  19    -0.295279915484E+03   -0.10855E-02   -0.57290E-03  9568   0.743E-01    0.244E-01
DAV:  20    -0.295279921324E+03   -0.58402E-05   -0.15617E-03 11640   0.562E-01    0.362E-01
DAV:  21    -0.295279986586E+03   -0.65262E-04   -0.12685E-04  9424   0.839E-02    0.404E-01
DAV:  22    -0.295279975048E+03    0.11538E-04   -0.11122E-04  8032   0.250E-01    0.120E-01
DAV:  23    -0.295279985350E+03   -0.10302E-04   -0.78519E-05  8032   0.966E-02    0.285E-02
DAV:  24    -0.295279986337E+03   -0.98666E-06   -0.39459E-06  4704   0.349E-02
   1 F= -.29527999E+03 E0= -.29527999E+03  d E =-.268983E-48  mag=     6.0000

CoCl2, as DFT relaxed it:
R-3m; a 3.526, b 3.526, c 17.127, α 90.0, β 90.0, γ 120.0
Co 3a 0.000 0.000 0.000
Cl 6c 0.333 0.667 0.923
Co has 6 Cl at 2.43 Å.

The relaxation of CoCl2 on the coarser k-mesh, printed by the script:
step  energy/eV  volume/Å³  force/(eV/Å)  pressure/GPa  cycles
   1  -28.55787     69.748        0.0194        -1.039      22
   2  -28.56741     68.358        0.0415        -0.822      14
   3  -28.58964     65.044        0.0726        -0.465      14
   4  -28.60103     61.852        0.0735         0.123      15
   5   -28.6015     61.256        0.0209         0.114      13
   6  -28.60182     61.479        0.0038         0.051      12

VASP's OSZICAR for CoCl2, on the final 8×8×4 k-mesh:
       N       E                     dE             d eps       ncg     rms          rms(c)
DAV:   1     0.261633948782E+03    0.26163E+03   -0.17076E+04 12336   0.196E+03
DAV:   2    -0.190480326973E+02   -0.28068E+03   -0.26130E+03 11568   0.597E+02
DAV:   3    -0.400948611330E+02   -0.21047E+02   -0.20880E+02 11816   0.151E+02
DAV:   4    -0.407999326076E+02   -0.70507E+00   -0.70449E+00 10536   0.206E+01
DAV:   5    -0.408380341500E+02   -0.38102E-01   -0.38090E-01  9896   0.449E+00
DAV:   6    -0.408422207403E+02   -0.41866E-02   -0.41864E-02 11080   0.198E+00    0.178E+01
DAV:   7    -0.279911876938E+02    0.12851E+02   -0.20166E+01 10424   0.177E+02    0.523E+00
DAV:   8    -0.282651521497E+02   -0.27396E+00   -0.13142E+00 11808   0.160E+01    0.519E+00
DAV:   9    -0.284374746479E+02   -0.17232E+00   -0.46682E-01 10776   0.142E+01    0.397E+00
DAV:  10    -0.285376478831E+02   -0.10017E+00   -0.63217E-01 11232   0.216E+01    0.195E+00
DAV:  11    -0.285922363107E+02   -0.54588E-01   -0.97792E-02 11000   0.103E+01    0.104E+00
DAV:  12    -0.285974018996E+02   -0.51656E-02   -0.74755E-03 11800   0.244E+00    0.810E-01
DAV:  13    -0.286014750609E+02   -0.40732E-02   -0.16988E-02 10768   0.609E+00    0.187E-01
DAV:  14    -0.286018901358E+02   -0.41507E-03   -0.20728E-03 11632   0.157E+00    0.115E-01
DAV:  15    -0.286021226276E+02   -0.23249E-03   -0.84846E-04 11480   0.109E+00    0.516E-02
DAV:  16    -0.286021010125E+02    0.21615E-04   -0.80612E-05 11376   0.380E-01    0.256E-02
DAV:  17    -0.286020977399E+02    0.32726E-05   -0.12313E-05 11400   0.152E-01    0.996E-03
DAV:  18    -0.286021029061E+02   -0.51662E-05   -0.88009E-06 11008   0.103E-01    0.416E-03
DAV:  19    -0.286021020262E+02    0.87988E-06   -0.37022E-07  5608   0.280E-02
   1 F= -.28602102E+02 E0= -.28602102E+02  d E =-.178026E-13  mag=     3.0000

The lowest states of the two searches for Sr2EuMnCl8, in the potential:
group  atoms  Å³/atom  meV/atom
P1        24    25.12       0.0
P1        24    25.13       0.1
P-1       24    25.12       0.1
P1        24    25.13       0.1
P1        24    25.13       0.2
P1        24    25.13       0.2
P4bm      24    26.60       1.0
Pc        24    26.35       1.7
P2        24    26.61       1.8
P2        24    26.61       2.4
P1        24    26.36       3.2
P2/c      24    26.37       4.0

The lowest of them:
P1; a 7.949, b 8.896, c 9.310, α 113.1, β 93.6, γ 92.3
Sr 0.683 0.879 0.132
Sr 0.721 0.840 0.598
Sr 0.829 0.402 0.191
Sr 0.174 0.601 0.812
Eu 0.321 0.125 0.871
Eu 0.284 0.163 0.406
Mn 0.750 0.334 0.694
Mn 0.255 0.669 0.310
Cl 0.341 0.922 0.548
Cl 0.223 0.503 0.470
Cl 0.972 0.118 0.205
Cl 0.504 0.197 0.175
Cl 0.783 0.499 0.534
Cl 0.662 0.081 0.456
Cl 0.033 0.887 0.801
Cl 0.498 0.807 0.829
Cl 0.047 0.244 0.662
Cl 0.442 0.369 0.737
Cl 0.166 0.422 0.063
Cl 0.290 0.836 0.142
Cl 0.958 0.758 0.341
Cl 0.562 0.633 0.267
Cl 0.713 0.168 0.862
Cl 0.838 0.581 0.940
Sr has 8 Cl at 2.86–3.33 Å; Eu has 8 Cl at 2.86–3.31 Å; Mn has 6 Cl at 2.48–2.56 Å.

The lowest states of the two searches for Sr3MnCl8, in the potential:
group   atoms  Å³/atom  meV/atom
P-1        24    25.19       0.0
P4/nbm     24    26.66       0.1
P4/nbm     24    26.66       0.1
P2/c       24    26.42       0.9
P2/c       24    26.42       0.9
Cmc21      24    25.88       2.2
P1         24    26.59       6.6
P1         24    26.59       6.6
P-1        24    27.00       7.4
P-1        24    27.00       7.4
P-1        24    26.79       7.9
P-1        24    26.79       7.9

The lowest of them:
P-1; a 7.956, b 8.903, c 9.317, α 113.0, β 93.5, γ 92.4
Sr 2i 0.827 0.401 0.189
Sr 2i 0.319 0.122 0.870
Sr 2i 0.280 0.162 0.404
Mn 2i 0.747 0.333 0.692
Cl 2i 0.164 0.421 0.062
Cl 2i 0.044 0.244 0.661
Cl 2i 0.440 0.368 0.735
Cl 2i 0.220 0.503 0.468
Cl 2i 0.711 0.166 0.860
Cl 2i 0.970 0.116 0.201
Cl 2i 0.503 0.196 0.173
Cl 2i 0.339 0.921 0.546
Sr has 8 Cl at 2.86–3.33 Å; Mn has 6 Cl at 2.49–2.56 Å.

The lowest states of the two searches for Sr3CoCl8, in the potential:
group   atoms  Å³/atom  meV/atom
P4/nbm     24    26.25       0.0
I4/mcm     24    26.25       0.4
C2/m       24    26.66       1.2
C2/m       24    26.66       1.2
P-1        24    24.60       2.5
P-1        24    24.60       2.5
Cmc21      24    24.89       4.8
C2         24    26.64       5.8
C2         24    26.64       5.8
P21        24    26.64       6.1
Cmc21      24    25.27       7.4
P-1        24    26.80       8.9

The lowest of them:
P4/nbm (origin choice 1); a 6.922, b 6.922, c 13.151, α 90.0, β 90.0, γ 90.0
Sr 4g 0.500 0.500 0.738
Sr 2c 0.500 0.000 0.000
Co 2d 0.500 0.000 0.500
Cl 8m 0.676 0.176 0.384
Cl 8m 0.742 0.242 0.868
Sr has 8 Cl at 2.93–3.07 Å; Co has 4 Cl at 2.30 Å.

The lowest states of the two searches for Eu3MnCl8, in the potential:
group   atoms  Å³/atom  meV/atom
P-1        24    24.93       0.0
P4/nbm     24    26.44       4.4
P2/c       24    26.20       4.9
P-1        24    26.74      10.0
P-1        24    26.74      10.0
Pc         24    26.32      10.4
P1         24    26.36      10.5
P1         24    26.36      10.7
P21/c      48    26.80      11.8
P-1        24    26.57      12.0
P-1        24    27.03      14.4
P-1        24    26.87      15.5

The lowest of them:
P-1; a 7.935, b 8.866, c 9.280, α 113.0, β 93.4, γ 92.3
Eu 2i 0.218 0.838 0.596
Eu 2i 0.819 0.122 0.870
Eu 2i 0.674 0.599 0.812
Mn 2i 0.248 0.333 0.692
Cl 2i 0.839 0.921 0.546
Cl 2i 0.545 0.243 0.661
Cl 2i 0.940 0.367 0.736
Cl 2i 0.722 0.503 0.470
Cl 2i 0.212 0.165 0.860
Cl 2i 0.530 0.883 0.797
Cl 2i 0.996 0.804 0.827
Cl 2i 0.664 0.420 0.061
Eu has 8 Cl at 2.85–3.31 Å; Mn has 6 Cl at 2.48–2.56 Å.
